# Powder patterns and thermal motion: Cs3ReS3F, polymorph S8

DFT here is VASP in r²SCAN+rVV10.

The nominal charges in Cs3ReS3F are Cs +1, Re +4, S -2 and F -1.

Conventional cell of polymorph S8 at 300 K, from DFT's static cell and the learned potential's expansion by zero-point and thermal motion together
| Space group | a (Å) | b | c | α (°) | β | γ |
| --- | --- | --- | --- | --- | --- | --- |
| Cmc2_1 | 8.000 | 15.499 | 15.944 | 90.0 | 90.0 | 90.0 |

Its highest X-ray peaks from 2θ = 3.1° to 70°, simulated for a wavelength of 1.5406 Å and lines 0.12° wide, each given by the reflection that adds the most at its top, and how far the learned potential's own cell would shift that
| h k l | d (Å) | 2θ (°) | Peak's height (highest = 100) | Shift in 2θ (°) |
| --- | --- | --- | --- | --- |
| 0 0 4 | 3.986 | 22.28 | 94 | 0.18 |
| 0 4 1 | 3.765 | 23.61 | 100 | 0.05 |
| 0 4 3 | 3.131 | 28.48 | 83 | 0.11 |
| 2 0 4 | 2.823 | 31.66 | 77 | 0.20 |
| 2 4 1 | 2.742 | 32.64 | 80 | 0.11 |
| 0 4 5 | 2.462 | 36.46 | 74 | 0.21 |

Mean square displacements in S8 at 300 K, in the learned potential (Å²)
| F | S | Cs | Re |
| --- | --- | --- | --- |
| 0.0269 | 0.0215 | 0.0263 | 0.0128 |

Limits and warnings
Texture, absorption, anomalous scattering and diffuse scattering are left out.
For F in S8 46% of the rms force isn't harmonic at 300 K, so that element's motion is rough from there.
No separate long-range electric term is added to the phonons, so the splitting of longitudinal from transverse optical modes is missing at Γ and rough near it.
